# A search for the first reaction for F1-1: GdTc4Pt12

Its self-consistent runs, the preliminary ones and those for corrections included. Energies and band edges depend on the cutoff and k-points, and different programs and functionals share no zero
| Program | Functional | Cutoff (eV) | Cell | Å³/atom | k-points | Energy (eV) | Pressure (GPa) | Largest force (eV/Å) |
| --- | --- | --- | --- | --- | --- | --- | --- | --- |
| VASP | r2scan+rvv10 (spin) | 500 | Gd1Pt5 | 18.215 | 12 | −299.88495 |  | 0.0000 |
| VASP | r2scan+rvv10 (spin) | 600 | Gd1Pt5 | 17.946 | 12 | −299.96519 | 0.220 | 0.0000 |
| VASP | r2scan+rvv10 (spin) | 500 | Gd2Pt10 | 17.946 | 34 | −599.70750 |  | 0.0031 |
| VASP | r2scan+rvv10 (spin) | 500 | Gd1Pt5 | 17.946 | 35 | −299.85609 |  | 0.0000 |
| VASP | r2scan+rvv10 (spin) | 500 | Gd1Pt5 | 17.946 | 28 | −299.83981 |  | 0.0000 |
| VASP | r2scan+rvv10 (spin) | 500 | Gd2Pt10 | 17.946 | 21 | −599.70807 |  | 0.0000 |
| VASP | r2scan+rvv10 (spin) | 600 | Gd1Pt5 | 17.946 | 50 | −299.90955 | 0.359 | 0.0000 |
| VASP | r2scan+rvv10 (spin) | 600 | Gd1Pt5 | 17.963 | 50 | −299.91306 | 0.025 | 0.0000 |
| VASP | r2scan+rvv10 (spin) | 500 | Tc1Pt3 | 15.021 | 18 | −179.73730 |  | 0.1323 |
| VASP | r2scan+rvv10 | 600 | Tc1Pt3 | 14.784 | 24 | −179.84407 | −0.025 | 0.0014 |
| VASP | r2scan+rvv10 (spin) | 500 | Tc1Pt3 | 14.784 | 50 | −179.84529 |  | 0.0401 |
| VASP | r2scan+rvv10 | 500 | Tc1Pt3 | 14.784 | 50 | −179.84529 |  | 0.0417 |
| VASP | r2scan+rvv10 | 600 | Tc1Pt3 | 14.784 | 192 | −179.86827 | 0.025 | 0.0166 |
| VASP | r2scan+rvv10 (spin) | 500 | Pt5Tc4 | 14.800 | 12 | −361.22052 |  | 0.9284 |
| VASP | r2scan+rvv10 | 600 | Pt5Tc4 | 14.583 | 20 | −361.34827 | −0.032 | 0.0052 |
| VASP | r2scan+rvv10 (spin) | 500 | Pt5Tc4 | 14.583 | 44 | −361.23861 |  | 0.0631 |
| VASP | r2scan+rvv10 | 500 | Pt5Tc4 | 14.583 | 44 | −361.23861 |  | 0.0631 |
| VASP | r2scan+rvv10 | 600 | Pt5Tc4 | 14.583 | 72 | −361.30561 | 0.133 | 0.1099 |
| VASP | r2scan+rvv10 (spin) | 500 | Tc1Pt2 | 14.916 | 18 | −128.69192 |  | 0.0397 |
| VASP | r2scan+rvv10 | 600 | Tc1Pt2 | 14.681 | 30 | −128.67979 | 0.018 | 0.0009 |
| VASP | r2scan+rvv10 (spin) | 500 | Tc1Pt2 | 14.681 | 60 | −128.65950 |  | 0.0625 |
| VASP | r2scan+rvv10 | 500 | Tc1Pt2 | 14.681 | 60 | −128.65950 |  | 0.0643 |
| VASP | r2scan+rvv10 | 600 | Tc1Pt2 | 14.681 | 212 | −128.70064 | 0.130 | 0.0481 |
| VASP | r2scan+rvv10 (spin) | 500 | Tc6Pt2 | 14.521 | 12 | −260.17511 |  | 0.6329 |
| VASP | r2scan+rvv10 | 600 | Tc6Pt2 | 14.286 | 12 | −260.33914 | −0.061 | 0.0029 |
| VASP | r2scan+rvv10 (spin) | 500 | Tc6Pt2 | 14.286 | 35 | −260.33245 |  | 0.1320 |
| VASP | r2scan+rvv10 | 500 | Tc6Pt2 | 14.286 | 35 | −260.33245 |  | 0.1301 |
| VASP | r2scan+rvv10 | 600 | Tc6Pt2 | 14.286 | 40 | −260.34884 | −0.193 | 0.1962 |
| VASP | r2scan+rvv10 | 600 | Tc6Pt2 | 14.245 | 40 | −260.35507 | 0.167 | 0.0241 |
| VASP | r2scan+rvv10 | 600 | O1H2 | 650.000 | 1 | −15.06425 | −0.002 | 0.0013 |
| VASP | r2scan+rvv10 | 600 | O1H2 | 650.000 | 1 | −15.06426 | −0.002 | 0.0012 |
| VASP | r2scan+rvv10 (spin) | 500 | H24O12 | 7.553 | 6 | −189.25167 |  | 0.1471 |
| VASP | r2scan+rvv10 | 600 | H24O12 | 7.623 | 6 | −189.36404 | 0.038 | 0.0118 |
| VASP | r2scan+rvv10 | 600 | H24O12 | 7.623 | 16 | −189.36405 | −0.232 | 0.0119 |
| VASP | r2scan+rvv10 (spin) | 500 | H24O12 | 7.799 | 6 | −189.14530 |  | 0.1302 |
| VASP | r2scan+rvv10 | 600 | H24O12 | 7.701 | 6 | −189.29033 | 0.054 | 0.0072 |
| VASP | r2scan+rvv10 | 600 | H24O12 | 7.701 | 18 | −189.29000 | −0.189 | 0.0077 |
| VASP | r2scan+rvv10 (spin) | 500 | H8O4 | 6.227 | 12 | −63.04217 |  | 0.1829 |
| VASP | r2scan+rvv10 | 600 | H8O4 | 6.065 | 12 | −63.09342 | 0.128 | 0.0228 |
| VASP | r2scan+rvv10 | 600 | H8O4 | 6.065 | 40 | −63.09315 | −0.150 | 0.0230 |
| VASP | r2scan+rvv10 (spin) | 500 | Gd16O24 | 15.739 | 3 | −933.74197 |  | 0.0212 |
| VASP | r2scan+rvv10 (spin) | 600 | Gd16O24 | 15.595 | 3 | −933.85961 | 0.123 | 0.0023 |
| VASP | r2scan+rvv10 (spin) | 500 | Gd16O24 | 15.595 | 3 | −933.79387 |  | 0.0079 |
| VASP | r2scan+rvv10 (spin) | 500 | Gd16O24 | 15.595 | 3 | −933.73387 |  | 0.0019 |
| VASP | r2scan+rvv10 (spin) | 500 | Gd16O24 | 15.595 | 5 | −933.81803 |  | 0.0108 |
| VASP | r2scan+rvv10 (spin) | 600 | Gd16O24 | 15.595 | 11 | −933.94820 | −0.042 | 0.0122 |
| VASP | r2scan+rvv10 (spin) | 500 | Gd2H2O4 | 11.567 | 21 | −133.06504 |  | 0.0627 |
| VASP | r2scan+rvv10 (spin) | 600 | Gd2H2O4 | 11.443 | 14 | −133.09235 | 0.066 | 0.0103 |
| VASP | r2scan+rvv10 (spin) | 500 | Gd2H2O4 | 11.443 | 18 | −133.07795 |  | 0.0531 |
| VASP | r2scan+rvv10 (spin) | 500 | Gd2H2O4 | 11.443 | 18 | −133.06772 |  | 0.0543 |
| VASP | r2scan+rvv10 (spin) | 500 | Gd4H4O8 | 11.443 | 10 | −266.14109 |  | 0.0600 |
| VASP | r2scan+rvv10 (spin) | 500 | Gd4H4O8 | 11.443 | 10 | −266.14046 |  | 0.0604 |
| VASP | r2scan+rvv10 (spin) | 600 | Gd2H2O4 | 11.443 | 63 | −133.10269 | −0.054 | 0.0081 |
| VASP | r2scan+rvv10 (spin) | 500 | Gd2H6Pt6 | 11.662 | 9 | −415.91329 |  | 0.1800 |
| VASP | r2scan+rvv10 (spin) | 600 | Gd2H6Pt6 | 11.540 | 12 | −415.96388 | 0.041 | 0.0029 |
| VASP | r2scan+rvv10 (spin) | 500 | Gd2H6Pt6 | 11.540 | 20 | −415.87211 |  | 0.1184 |
| VASP | r2scan+rvv10 (spin) | 500 | Gd2H6Pt6 | 11.540 | 20 | −415.88145 |  | 0.1359 |
| VASP | r2scan+rvv10 (spin) | 500 | Gd4H12Pt12 | 11.540 | 46 | −831.72164 |  | 0.0267 |
| VASP | r2scan+rvv10 (spin) | 500 | Gd2H6Pt6 | 11.540 | 35 | −415.87603 |  | 0.0524 |
| VASP | r2scan+rvv10 (spin) | 600 | Gd2H6Pt6 | 11.540 | 40 | −415.95928 | −0.034 | 0.0932 |
| VASP | r2scan+rvv10 (spin) | 500 | Pt7Tc2 | 15.079 | 13 | −410.72667 |  | 0.2616 |
| VASP | r2scan+rvv10 | 600 | Pt7Tc2 | 14.866 | 23 | −410.90427 | −0.017 | 0.0020 |
| VASP | r2scan+rvv10 (spin) | 500 | Pt7Tc2 | 14.866 | 58 | −410.79029 |  | 0.0381 |
| VASP | r2scan+rvv10 | 500 | Pt7Tc2 | 14.866 | 58 | −410.79029 |  | 0.0374 |
| VASP | r2scan+rvv10 | 600 | Pt7Tc2 | 14.866 | 102 | −410.83978 | 0.117 | 0.0520 |
| VASP | r2scan+rvv10 (spin) | 500 | Gd2H2O4 | 11.491 | 21 | −133.06094 |  | 0.0629 |
| VASP | r2scan+rvv10 (spin) | 600 | Gd2H2O4 | 11.398 | 14 | −133.09217 | 0.234 | 0.0038 |
| VASP | r2scan+rvv10 (spin) | 500 | Gd2H2O4 | 11.398 | 18 | −133.07892 |  | 0.0618 |
| VASP | r2scan+rvv10 (spin) | 500 | Gd2H2O4 | 11.398 | 18 | −133.06859 |  | 0.0622 |
| VASP | r2scan+rvv10 (spin) | 500 | Gd4H4O8 | 11.398 | 12 | −266.14489 |  | 0.0610 |
| VASP | r2scan+rvv10 (spin) | 500 | Gd2H2O4 | 11.398 | 21 | −133.06846 |  | 0.0604 |
| VASP | r2scan+rvv10 (spin) | 500 | Gd4H4O8 | 11.398 | 12 | −266.14680 |  | 0.0618 |
| VASP | r2scan+rvv10 (spin) | 600 | Gd2H2O4 | 11.398 | 63 | −133.10298 | 0.215 | 0.0149 |
